# A search for the first reaction for S15: Ca2GaBr3O10

Its self-consistent runs, the preliminary ones and those for corrections included. Energies and band edges depend on the cutoff and k-points, and different programs and functionals share no zero
| Program | Functional | Cutoff (eV) | Cell | Å³/atom | k-points | Energy (eV) | Pressure (GPa) | Largest force (eV/Å) |
| --- | --- | --- | --- | --- | --- | --- | --- | --- |
| VASP | r2scan+rvv10 (spin) | 500 | O8 | 12.975 | 12 | −45.84282 |  | 0.6843 |
| VASP | r2scan+rvv10 (spin) | 600 | O8 | 16.454 | 12 | −46.56325 | 0.070 | 0.0352 |
| VASP | r2scan+rvv10 (spin) | 600 | O8 | 16.393 | 9 | −46.56359 | 0.007 | 0.0042 |
| VASP | r2scan+rvv10 | 500 | O8 | 16.393 | 9 | −40.87265 |  | 0.2181 |
| VASP | r2scan+rvv10 (spin) | 500 | O8 | 16.393 | 9 | −46.54343 |  | 0.1065 |
| VASP | r2scan+rvv10 (spin) | 500 | O8 | 16.393 | 9 | −46.54144 |  | 0.0978 |
| VASP | r2scan+rvv10 (spin) | 500 | O16 | 16.393 | 9 | −93.06973 |  | 0.0946 |
| VASP | r2scan+rvv10 (spin) | 500 | O16 | 16.393 | 10 | −93.08538 |  | 0.0902 |
| VASP | r2scan+rvv10 (spin) | 600 | O8 | 16.393 | 26 | −46.56325 | −0.108 | 0.0045 |
| VASP | r2scan+rvv10 (spin) | 500 | O8 | 12.975 | 24 | −45.84319 |  | 0.6848 |
| VASP | r2scan+rvv10 (spin) | 500 | O8 | 12.975 | 24 | −46.15198 |  | 0.6853 |
| VASP | r2scan+rvv10 (spin) | 500 | O16 | 12.975 | 22 | −92.15458 |  | 0.7489 |
| VASP | r2scan+rvv10 (spin) | 500 | Br2Ca1O1 | 24.312 | 18 | −50.49005 |  | 0.1388 |
| VASP | r2scan+rvv10 | 600 | Br2Ca1O1 | 23.500 | 14 | −50.50792 | −0.035 | 0.0073 |
| VASP | r2scan+rvv10 | 600 | Br2Ca1O1 | 23.500 | 59 | −50.51127 | −0.054 | 0.0078 |
| VASP | r2scan+rvv10 (spin) | 500 | Br2Ca2Ga2O4 | 17.071 | 12 | −119.01819 |  | 0.1090 |
| VASP | r2scan+rvv10 | 600 | Br2Ca2Ga2O4 | 16.791 | 11 | −119.05224 | 0.014 | 0.0177 |
| VASP | r2scan+rvv10 | 600 | Br2Ca2Ga2O4 | 16.791 | 39 | −119.05462 | −0.018 | 0.0177 |
| VASP | r2scan+rvv10 (spin) | 500 | Ca1Br2 | 35.056 | 20 | −44.69833 |  | 0.0141 |
| VASP | r2scan+rvv10 | 600 | Ca1Br2 | 32.363 | 12 | −44.72710 | −0.009 | 0.0013 |
| VASP | r2scan+rvv10 | 600 | Ca1Br2 | 32.318 | 12 | −44.72714 | −0.000 | 0.0004 |
| VASP | r2scan+rvv10 | 600 | Ca1Br2 | 32.318 | 60 | −44.73030 | −0.004 | 0.0032 |
| VASP | r2scan+rvv10 (spin) | 500 | Ca2Br4 | 33.044 | 10 | −89.39726 |  | 0.0088 |
| VASP | r2scan+rvv10 | 600 | Ca2Br4 | 32.119 | 9 | −89.41488 | 0.013 | 0.0070 |
| VASP | r2scan+rvv10 | 600 | Ca2Br4 | 32.119 | 30 | −89.42229 | 0.006 | 0.0086 |
| VASP | r2scan+rvv10 | 600 | O1H2 | 650.000 | 1 | −15.06425 | −0.002 | 0.0013 |
| VASP | r2scan+rvv10 | 600 | O1H2 | 650.000 | 1 | −15.06426 | −0.002 | 0.0012 |
| VASP | r2scan+rvv10 (spin) | 500 | H24O12 | 7.553 | 6 | −189.25167 |  | 0.1471 |
| VASP | r2scan+rvv10 | 600 | H24O12 | 7.623 | 6 | −189.36414 | 0.038 | 0.0126 |
| VASP | r2scan+rvv10 | 600 | H24O12 | 7.623 | 16 | −189.36403 | −0.232 | 0.0126 |
| VASP | r2scan+rvv10 (spin) | 500 | H24O12 | 7.799 | 6 | −189.14530 |  | 0.1302 |
| VASP | r2scan+rvv10 | 600 | H24O12 | 7.701 | 6 | −189.29033 | 0.054 | 0.0072 |
| VASP | r2scan+rvv10 | 600 | H24O12 | 7.701 | 18 | −189.29000 | −0.189 | 0.0077 |
| VASP | r2scan+rvv10 (spin) | 500 | H8O4 | 6.227 | 12 | −63.04217 |  | 0.1829 |
| VASP | r2scan+rvv10 | 600 | H8O4 | 6.064 | 12 | −63.09340 | 0.126 | 0.0226 |
| VASP | r2scan+rvv10 | 600 | H8O4 | 6.064 | 40 | −63.09294 | −0.169 | 0.0225 |
| VASP | r2scan+rvv10 (spin) | 500 | Ga4O6 | 10.505 | 20 | −99.73095 |  | 0.1002 |
| VASP | r2scan+rvv10 | 600 | Ga4O6 | 10.472 | 13 | −99.74657 | 0.013 | 0.0109 |
| VASP | r2scan+rvv10 | 600 | Ga4O6 | 10.472 | 58 | −99.75135 | 0.030 | 0.0109 |
| VASP | r2scan+rvv10 (spin) | 500 | Br2Ca2H2O2 | 17.301 | 10 | −85.52359 |  | 0.1654 |
| VASP | r2scan+rvv10 | 600 | Br2Ca2H2O2 | 16.998 | 8 | −85.54711 | 0.038 | 0.0140 |
| VASP | r2scan+rvv10 | 600 | Br2Ca2H2O2 | 16.998 | 20 | −85.55383 | −0.059 | 0.0146 |
| VASP | r2scan+rvv10 (spin) | 500 | Ca4Ga8O16 | 10.288 | 9 | −297.17270 |  | 0.1290 |
| VASP | r2scan+rvv10 | 600 | Ca4Ga8O16 | 10.210 | 8 | −297.22159 | 0.035 | 0.0316 |
| VASP | r2scan+rvv10 | 600 | Ca4Ga8O16 | 10.210 | 24 | −297.23031 | 0.102 | 0.0323 |
| VASP | r2scan+rvv10 (spin) | 500 | Ca4H8Br8O4 | 17.793 | 8 | −242.64659 |  | 0.1814 |
| VASP | r2scan+rvv10 | 600 | Ca4H8Br8O4 | 16.986 | 6 | −242.78903 | 0.064 | 0.0222 |
| VASP | r2scan+rvv10 | 600 | Ca4H8Br8O4 | 16.986 | 18 | −242.80400 | 0.007 | 0.0236 |
| VASP | r2scan+rvv10 (spin) | 500 | Ca8Ga12H12O32 | 11.693 | 4 | −590.74944 |  | 0.1879 |
| VASP | r2scan+rvv10 | 600 | Ca8Ga12H12O32 | 11.458 | 3 | −591.00296 | −0.029 | 0.0236 |
| VASP | r2scan+rvv10 | 600 | Ca8Ga12H12O32 | 11.458 | 12 | −591.00876 | 0.026 | 0.0244 |
